# Powder patterns and thermal motion: CsAlSnAs2, polymorph F2

DFT here is VASP in r²SCAN+rVV10.

The nominal charges in CsAlSnAs2 are Cs +1, Al +3, Sn +2 and As -3.

Conventional cell of ordering F2-5 at 300 K, from DFT's static cell and the learned potential's expansion by zero-point and thermal motion together
Polymorph F2 is an ensemble of orderings. Patterns were simulated for ordering F2-5 (P-1, 40 atoms) and ordering F2-1 (P2_1/m, 20 atoms), which stand for 52% and 44% of its weight at 300 K, each for itself and for any uncalculated orderings that are assigned to it. The drawn pattern is their sum with those weights. Each is a periodic ordering, so disorder within a crystal isn't included. The tables here are for ordering F2-5 alone.
| Space group | a (Å) | b | c | α (°) | β | γ |
| --- | --- | --- | --- | --- | --- | --- |
| P-1 | 8.204 | 11.111 | 14.229 | 93.8 | 106.0 | 90.0 |

Its highest X-ray peaks from 2θ = 3.1° to 70°, simulated for a wavelength of 1.5406 Å and lines 0.12° wide, each given by the reflection that adds the most at its top, and how far the learned potential's own cell would shift that
| h k l | d (Å) | 2θ (°) | Peak's height (highest = 100) | Shift in 2θ (°) |
| --- | --- | --- | --- | --- |
| 0 0 4 | 3.411 | 26.10 | 38 | 0.09 |
| 0 1 −4 | 3.325 | 26.79 | 36 | 0.09 |
| −2 2 1 | 3.296 | 27.03 | 100 | 0.23 |
| 2 2 −2 | 3.228 | 27.61 | 25 | 0.19 |
| 4 0 −2 | 2.051 | 44.12 | 34 | 0.67 |
| −2 5 1 | 1.950 | 46.54 | 33 | 0.08 |

Mean square displacements in ordering F2-5 at 300 K, in the learned potential (Å²)
| Al | As | Sn | Cs |
| --- | --- | --- | --- |
| 0.0115 | 0.0114 | 0.0109 | 0.0217 |

Limits and warnings
Texture, absorption, anomalous scattering and diffuse scattering are left out.
Each ordering is periodic, so lines that come only from its order would be weaker, broader or absent in a disordered sample.
No separate long-range electric term is added to the phonons, so the splitting of longitudinal from transverse optical modes is missing at Γ and rough near it.
